# A set of vacancies for FrHg: Fr5Hg

Its self-consistent runs, the preliminary ones and those for corrections included. Energies and band edges depend on the cutoff and k-points, and different programs and functionals share no zero
| Program | Functional | Cutoff (eV) | Cell | Å³/atom | k-points | Energy (eV) | Pressure (GPa) | Largest force (eV/Å) |
| --- | --- | --- | --- | --- | --- | --- | --- | --- |
| Our DFT code | r2scan+rvv10 | 500 | Fr2Hg2 | 48.280 | 26 | −57091.71769 | 0.015 | 0.0613 |
| Our DFT code | r2scan+rvv10 | 500 | Fr2Hg2 | 48.319 | 101 | −57091.69657 | −0.001 | 0.0004 |
| Our DFT code | r2scan+rvv10 | 500 | Fr2Hg2 | 48.192 | 562 | −57091.70757 | −0.000 | 0.0002 |
| Our DFT code | r2scan+rvv10 | 500 | Fr23Hg24 | 49.217 | 6 | −670378.72661 | −0.058 | 0.0162 |
| Our DFT code | r2scan+rvv10 | 500 | Fr2Hg2 | 48.192 | 482 | −57091.70634 | 0.002 | 0.0020 |
| Our DFT code | r2scan+rvv10 | 500 | Fr2Hg2 | 48.192 | 122 | −57091.70758 |  |  |
| Our DFT code | r2scan+rvv10 | 500 | Fr2Hg2 | 48.192 | 50 | −57091.70840 | −0.001 | 0.0161 |
| Our DFT code | r2scan+rvv10 | 500 | Fr23Hg24 | 49.217 | 42 | −670378.69012 | −0.055 | 0.0344 |
| Our DFT code | r2scan+rvv10 | 500 | Fr24Hg24 | 48.192 | 6 | −685100.50455 | 0.004 | 0.0147 |
| Our DFT code | r2scan+rvv10 | 500 | Fr24Hg24 | 48.192 | 42 | −685100.47221 | 0.009 | 0.0304 |
| Our DFT code | r2scan+rvv10 | 500 | Fr24Hg23 | 49.217 | 6 | −671275.29882 | 0.012 | 0.0084 |
| Our DFT code | r2scan+rvv10 | 500 | Fr24Hg23 | 49.217 | 42 | −671275.23808 | 0.016 | 0.0293 |
| Our DFT code | r2scan+rvv10 | 500 | Fr24Hg24 | 48.192 | 6 | −685100.50508 | 0.002 | 0.0153 |
